# A search under pressure: Sr3Y13Al4

DFT here is VASP in r²SCAN+rVV10.

S2 at 5 GPa, as DFT relaxed it:
Cm; a 12.226, b 3.646, c 25.447, α 90.0, β 94.1, γ 90.0
Sr 2a 0.078 0.500 0.760
Sr 2a 0.354 0.500 0.841
Sr 2a 0.307 0.000 0.698
Y 2a 0.254 0.500 0.581
Y 2a 0.380 0.500 0.309
Y 2a 0.118 0.000 0.890
Y 2a 0.001 0.000 0.164
Y 2a 0.024 0.000 0.624
Y 2a 0.036 0.500 0.395
Y 2a 0.280 0.500 0.972
Y 2a 0.343 0.000 0.077
Y 2a 0.318 0.500 0.447
Y 2a 0.063 0.000 0.028
Y 2a 0.099 0.000 0.500
Y 2a 0.106 0.500 0.272
Y 2a 0.275 0.000 0.201
Al 2a 0.164 0.500 0.114
Al 2a 0.218 0.000 0.360
Al 2a 0.461 0.000 0.942
Al 2a 0.420 0.000 0.535
Sr has 11 or 12 neighbours at 3.38–4.07 Å; Y has 12 to 14 neighbours at 3.01–3.94 Å; Al has 8 neighbours at 3.01–3.34 Å.

VASP's OSZICAR for S2 at 5 GPa, and the stress from its OUTCAR, to which the script adds a correction for the finite basis (the Pulay stress):
DAV:   5    -0.732560053867E+03   -0.24887E+03   -0.32318E+03 20400   0.129E+02    0.361E+02
DAV:   6    -0.590397247457E+03    0.14216E+03   -0.43618E+02 19640   0.464E+01    0.205E+02
DAV:   7    -0.639787675799E+03   -0.49390E+02   -0.25204E+03 22192   0.429E+01    0.193E+02
DAV:   8    -0.486354915765E+03    0.15343E+03   -0.66925E+02 21672   0.306E+01    0.148E+02
DAV:   9    -0.439892920046E+03    0.46462E+02   -0.22468E+02 20952   0.218E+01    0.140E+02
DAV:  10    -0.413975670064E+03    0.25917E+02   -0.78208E+01 19848   0.108E+01    0.129E+02
DAV:  11    -0.407719268893E+03    0.62564E+01   -0.13324E+01 20360   0.650E+00    0.121E+02
DAV:  12    -0.400141968610E+03    0.75773E+01   -0.32990E+00 19624   0.314E+00    0.116E+02
DAV:  13    -0.382018286412E+03    0.18124E+02   -0.10265E+01 19784   0.438E+00    0.106E+02
DAV:  14    -0.366783390537E+03    0.15235E+02   -0.14629E+01 19072   0.629E+00    0.888E+01
DAV:  15    -0.354224448937E+03    0.12559E+02   -0.20939E+01 20536   0.647E+00    0.650E+01
DAV:  16    -0.355943980880E+03   -0.17195E+01   -0.64070E+00 19024   0.376E+00    0.773E+01
DAV:  17    -0.356950216046E+03   -0.10062E+01   -0.73973E-01 19792   0.166E+00    0.763E+01
DAV:  18    -0.353386187470E+03    0.35640E+01   -0.37145E+00 19432   0.344E+00    0.606E+01
DAV:  19    -0.350947324811E+03    0.24389E+01   -0.55182E+00 18920   0.431E+00    0.499E+01
DAV:  20    -0.350834430048E+03    0.11289E+00   -0.43616E+00 19328   0.324E+00    0.516E+01
DAV:  21    -0.350265955675E+03    0.56847E+00   -0.11324E+00 19488   0.170E+00    0.504E+01
DAV:  22    -0.350744542793E+03   -0.47859E+00   -0.22376E-01 19824   0.807E-01    0.512E+01
DAV:  23    -0.352225623703E+03   -0.14811E+01   -0.43720E+00 20088   0.221E+00    0.486E+01
DAV:  24    -0.350558533820E+03    0.16671E+01   -0.91378E-01 18568   0.217E+00    0.467E+01
DAV:  25    -0.350301082887E+03    0.25745E+00   -0.10938E+00 19040   0.221E+00    0.448E+01
DAV:  26    -0.351115682143E+03   -0.81460E+00   -0.73008E-01 18800   0.165E+00    0.413E+01
DAV:  27    -0.349609277055E+03    0.15064E+01   -0.13696E+00 18960   0.161E+00    0.366E+01
DAV:  28    -0.349061666408E+03    0.54761E+00   -0.10353E+00 19552   0.182E+00    0.309E+01
DAV:  29    -0.348577618130E+03    0.48405E+00   -0.23709E+00 18432   0.233E+00    0.260E+01
DAV:  30    -0.348554677705E+03    0.22940E-01   -0.31992E-01 17584   0.137E+00    0.237E+01
DAV:  31    -0.348497798716E+03    0.56879E-01   -0.50543E-02 18920   0.546E-01    0.233E+01
DAV:  32    -0.348354493583E+03    0.14331E+00   -0.18001E-01 18984   0.772E-01    0.210E+01
DAV:  33    -0.348295895051E+03    0.58599E-01   -0.20506E-01 18704   0.116E+00    0.178E+01
DAV:  34    -0.348247157105E+03    0.48738E-01   -0.13732E-01 19104   0.955E-01    0.152E+01
DAV:  35    -0.348232713677E+03    0.14443E-01   -0.38497E-02 18472   0.454E-01    0.152E+01
DAV:  36    -0.348168199590E+03    0.64514E-01   -0.12876E-01 18088   0.733E-01    0.138E+01
DAV:  37    -0.348125125514E+03    0.43074E-01   -0.13013E-01 19632   0.838E-01    0.113E+01
DAV:  38    -0.348114796479E+03    0.10329E-01   -0.18483E-02 19072   0.340E-01    0.112E+01
DAV:  39    -0.348116377709E+03   -0.15812E-02   -0.13026E-03 20264   0.872E-02    0.112E+01
DAV:  40    -0.348119379864E+03   -0.30022E-02   -0.18074E-04 19648   0.375E-02    0.113E+01
DAV:  41    -0.348092295610E+03    0.27084E-01   -0.65447E-02 19488   0.488E-01    0.103E+01
DAV:  42    -0.348008002190E+03    0.84293E-01   -0.16019E-01 18184   0.897E-01    0.677E+00
DAV:  43    -0.347988831501E+03    0.19171E-01   -0.30782E-02 18984   0.456E-01    0.534E+00
DAV:  44    -0.347990868143E+03   -0.20366E-02   -0.22085E-03 20152   0.106E-01    0.537E+00
DAV:  45    -0.347993224703E+03   -0.23566E-02   -0.74412E-04 18360   0.818E-02    0.539E+00
DAV:  46    -0.347940562825E+03    0.52662E-01   -0.56600E-02 18056   0.603E-01    0.363E+00
DAV:  47    -0.347922863717E+03    0.17699E-01   -0.31016E-01 18528   0.141E+00    0.268E+00
DAV:  48    -0.347919569814E+03    0.32939E-02   -0.41851E-02 19504   0.519E-01    0.282E+00
DAV:  49    -0.347929265270E+03   -0.96955E-02   -0.76630E-03 18504   0.193E-01    0.339E+00
DAV:  50    -0.347912623533E+03    0.16642E-01   -0.14898E-02 18552   0.351E-01    0.231E+00
DAV:  51    -0.347903437496E+03    0.91860E-02   -0.30402E-02 18912   0.437E-01    0.988E-01
DAV:  52    -0.347902770064E+03    0.66743E-03   -0.73062E-03 19048   0.298E-01    0.736E-01
DAV:  53    -0.347902502302E+03    0.26776E-03   -0.15169E-03 18880   0.107E-01    0.720E-01
DAV:  54    -0.347902297694E+03    0.20461E-03   -0.56921E-04 19352   0.727E-02    0.765E-01
DAV:  55    -0.347902249038E+03    0.48656E-04   -0.45200E-04 18112   0.644E-02    0.759E-01
DAV:  56    -0.347902091038E+03    0.15800E-03   -0.40909E-04 19176   0.675E-02    0.562E-01
DAV:  57    -0.347902011622E+03    0.79415E-04   -0.18266E-04 18072   0.388E-02    0.415E-01
DAV:  58    -0.347901987766E+03    0.23856E-04   -0.41316E-05 17168   0.227E-02    0.294E-01
DAV:  59    -0.347901941470E+03    0.46296E-04   -0.80451E-05 18120   0.313E-02    0.147E-01
DAV:  60    -0.347901920312E+03    0.21157E-04   -0.55545E-05 15120   0.174E-02    0.103E-01
DAV:  61    -0.347901913428E+03    0.68840E-05   -0.14910E-05 12832   0.112E-02    0.955E-02
DAV:  62    -0.347901905317E+03    0.81113E-05   -0.89627E-06 10704   0.120E-02    0.542E-02
DAV:  63    -0.347901899918E+03    0.53986E-05   -0.12111E-05 10488   0.113E-02
   1 F= -.34790190E+03 E0= -.34784940E+03  d E =-.105009E+00
  in kB      51.16682    48.98015    50.72833     0.00000     0.00000     0.12451
  external pressure =       50.29 kB  Pullay stress =        0.00 kB

S1 at 5 GPa, as DFT relaxed it:
C2/m; a 12.113, b 3.705, c 25.370, α 90.0, β 96.0, γ 90.0
Sr 4i 0.780 0.000 0.070
Sr 2b 0.000 0.500 0.000
Y 4i 0.938 0.500 0.631
Y 2d 0.000 0.500 0.500
Y 4i 0.778 0.000 0.552
Y 4i 0.784 0.500 0.318
Y 4i 0.503 0.500 0.265
Y 4i 0.567 0.500 0.140
Y 4i 0.845 0.500 0.185
Al 4i 0.608 0.500 0.591
Al 4i 0.678 0.000 0.228
Sr has 12 neighbours at 3.49–4.01 Å; Y has 12 to 14 neighbours at 3.02–4.01 Å; Al has 8 neighbours at 3.02–3.14 Å.

VASP's OSZICAR for S1 at 5 GPa, and the stress from its OUTCAR, to which the script adds a correction for the finite basis (the Pulay stress):
DAV:  13    -0.354344375108E+03   -0.48750E+00   -0.14115E-01 17800   0.648E-01    0.817E+01
DAV:  14    -0.354142841916E+03    0.20153E+00   -0.82769E-02 15848   0.866E-01    0.858E+01
DAV:  15    -0.381978310527E+03   -0.27835E+02   -0.54699E+01 15696   0.139E+01    0.173E+02
DAV:  16    -0.377956315563E+03    0.40220E+01   -0.62937E+00 16384   0.544E+00    0.165E+02
DAV:  17    -0.387545511044E+03   -0.95892E+01   -0.45211E+00 15952   0.419E+00    0.179E+02
DAV:  18    -0.386471320129E+03    0.10742E+01   -0.42538E-01 16352   0.145E+00    0.176E+02
DAV:  19    -0.385324235140E+03    0.11471E+01   -0.81338E-02 16848   0.601E-01    0.177E+02
DAV:  20    -0.382244298398E+03    0.30799E+01   -0.10228E+00 15144   0.273E+00    0.179E+02
DAV:  21    -0.368929673135E+03    0.13315E+02   -0.72744E+00 16664   0.507E+00    0.166E+02
DAV:  22    -0.358520580903E+03    0.10409E+02   -0.11706E+01 16096   0.786E+00    0.143E+02
DAV:  23    -0.359310632378E+03   -0.79005E+00   -0.18403E+00 17080   0.287E+00    0.144E+02
DAV:  24    -0.359112966317E+03    0.19767E+00   -0.76413E-02 18360   0.603E-01    0.142E+02
DAV:  25    -0.357962122058E+03    0.11508E+01   -0.17228E-01 17136   0.530E-01    0.141E+02
DAV:  26    -0.357536649820E+03    0.42547E+00   -0.58906E-02 14728   0.617E-01    0.143E+02
DAV:  27    -0.354701936327E+03    0.28347E+01   -0.12094E+00 17176   0.249E+00    0.137E+02
DAV:  28    -0.354311697605E+03    0.39024E+00   -0.38693E-01 15816   0.192E+00    0.143E+02
DAV:  29    -0.352561463333E+03    0.17502E+01   -0.22032E+00 14576   0.354E+00    0.123E+02
DAV:  30    -0.352976447977E+03   -0.41498E+00   -0.54848E-01 16416   0.224E+00    0.113E+02
DAV:  31    -0.348962116048E+03    0.40143E+01   -0.18952E+01 15272   0.900E+00    0.568E+01
DAV:  32    -0.349537328182E+03   -0.57521E+00   -0.16604E+00 17008   0.298E+00    0.569E+01
DAV:  33    -0.349195067925E+03    0.34226E+00   -0.23239E-01 17136   0.107E+00    0.522E+01
DAV:  34    -0.348400179661E+03    0.79489E+00   -0.16603E+00 15608   0.351E+00    0.286E+01
DAV:  35    -0.348585035999E+03   -0.18486E+00   -0.72812E+00 15864   0.672E+00    0.436E+01
DAV:  36    -0.348709544596E+03   -0.12451E+00   -0.73721E-01 18000   0.193E+00    0.463E+01
DAV:  37    -0.348638166889E+03    0.71378E-01   -0.32879E-02 17856   0.441E-01    0.417E+01
DAV:  38    -0.349129995019E+03   -0.49183E+00   -0.46679E-01 16648   0.143E+00    0.603E+01
DAV:  39    -0.349138016742E+03   -0.80217E-02   -0.45054E-02 17136   0.507E-01    0.630E+01
DAV:  40    -0.349093045747E+03    0.44971E-01   -0.14602E-01 16416   0.130E+00    0.464E+01
DAV:  41    -0.349315244887E+03   -0.22220E+00   -0.87154E-02 17376   0.623E-01    0.507E+01
DAV:  42    -0.349131024506E+03    0.18422E+00   -0.63651E-01 15976   0.207E+00    0.660E+01
DAV:  43    -0.349312649270E+03   -0.18162E+00   -0.15471E+00 17608   0.375E+00    0.176E+02
DAV:  44    -0.348416868209E+03    0.89578E+00   -0.36775E+00 14792   0.491E+00    0.312E+01
DAV:  45    -0.348560457946E+03   -0.14359E+00   -0.21669E-01 14960   0.147E+00    0.311E+01
DAV:  46    -0.348309577448E+03    0.25088E+00   -0.42302E-01 15568   0.173E+00    0.191E+01
DAV:  47    -0.348156531056E+03    0.15305E+00   -0.10155E+00 15456   0.266E+00    0.110E+01
DAV:  48    -0.348218856096E+03   -0.62325E-01   -0.35929E-01 15160   0.201E+00    0.122E+01
DAV:  49    -0.348182856597E+03    0.35999E-01   -0.78488E-02 16640   0.785E-01    0.109E+01
DAV:  50    -0.348175974184E+03    0.68824E-02   -0.60906E-02 16600   0.611E-01    0.102E+01
DAV:  51    -0.348148366707E+03    0.27607E-01   -0.45890E-02 17568   0.694E-01    0.872E+00
DAV:  52    -0.348121448978E+03    0.26918E-01   -0.34574E-02 16488   0.520E-01    0.809E+00
DAV:  53    -0.348105212992E+03    0.16236E-01   -0.15410E-02 16208   0.415E-01    0.731E+00
DAV:  54    -0.348100874561E+03    0.43384E-02   -0.16888E-02 16960   0.423E-01    0.683E+00
DAV:  55    -0.348094521008E+03    0.63536E-02   -0.46942E-03 17360   0.210E-01    0.663E+00
DAV:  56    -0.348089981442E+03    0.45396E-02   -0.66987E-04 17288   0.847E-02    0.654E+00
DAV:  57    -0.348021775151E+03    0.68206E-01   -0.22765E-01 15880   0.146E+00    0.386E+00
DAV:  58    -0.348021919227E+03   -0.14408E-03   -0.57528E-02 16392   0.554E-01    0.353E+00
DAV:  59    -0.348023304107E+03   -0.13849E-02   -0.66919E-03 16496   0.290E-01    0.373E+00
DAV:  60    -0.348018636584E+03    0.46675E-02   -0.77414E-03 16872   0.287E-01    0.301E+00
DAV:  61    -0.348013591438E+03    0.50451E-02   -0.58117E-03 16080   0.285E-01    0.219E+00
DAV:  62    -0.348011587260E+03    0.20042E-02   -0.65746E-03 16848   0.275E-01    0.151E+00
DAV:  63    -0.348010285201E+03    0.13021E-02   -0.29186E-03 15832   0.178E-01    0.111E+00
DAV:  64    -0.348010092545E+03    0.19266E-03   -0.16439E-03 16920   0.147E-01    0.809E-01
DAV:  65    -0.348009873972E+03    0.21857E-03   -0.67962E-04 15672   0.740E-02    0.720E-01
DAV:  66    -0.348009634701E+03    0.23927E-03   -0.25289E-04 16168   0.515E-02    0.707E-01
DAV:  67    -0.348009237386E+03    0.39731E-03   -0.10921E-03 16736   0.115E-01    0.632E-01
DAV:  68    -0.348009213731E+03    0.23655E-04   -0.39025E-04 16280   0.536E-02    0.610E-01
DAV:  69    -0.348009213879E+03   -0.14842E-06   -0.11915E-04 16464   0.434E-02    0.523E-01
DAV:  70    -0.348009228240E+03   -0.14361E-04   -0.71449E-05 16160   0.301E-02    0.465E-01
DAV:  71    -0.348009228311E+03   -0.70893E-07   -0.25794E-05 13088   0.176E-02
   1 F= -.34800923E+03 E0= -.34795833E+03  d E =-.101791E+00
  in kB      51.24466    46.78655    51.36577     0.00000    -0.00000    -0.13949
  external pressure =       49.80 kB  Pullay stress =        0.00 kB

S3 at 5 GPa, as DFT relaxed it:
Cm; a 12.203, b 3.662, c 25.377, α 90.0, β 94.8, γ 90.0
Sr 2a 0.413 0.000 0.237
Sr 2a 0.135 0.000 0.158
Sr 2a 0.187 0.500 0.301
Y 2a 0.251 0.000 0.418
Y 2a 0.274 0.500 0.655
Y 2a 0.371 0.500 0.108
Y 2a 0.488 0.500 0.841
Y 2a 0.475 0.500 0.374
Y 2a 0.499 0.000 0.612
Y 2a 0.207 0.000 0.027
Y 2a 0.147 0.500 0.922
Y 2a 0.186 0.000 0.546
Y 2a 0.421 0.500 0.970
Y 2a 0.406 0.500 0.502
Y 2a 0.431 0.000 0.737
Y 2a 0.211 0.500 0.790
Al 2a 0.316 0.000 0.880
Al 2a 0.025 0.500 0.056
Al 2a 0.109 0.000 0.702
Al 2a 0.078 0.500 0.460
Sr has 11 or 12 neighbours at 3.37–4.07 Å; Y has 12 to 14 neighbours at 3.01–4.04 Å; Al has 8 neighbours at 3.01–3.34 Å.

VASP's OSZICAR for S3 at 5 GPa, and the stress from its OUTCAR, to which the script adds a correction for the finite basis (the Pulay stress):
       N       E                     dE             d eps       ncg     rms          rms(c)
DAV:   1    -0.474024313443E+03   -0.47402E+03   -0.35050E+02 21112   0.509E+01    0.830E+01
DAV:   2    -0.152899204788E+04   -0.10550E+04   -0.14639E+04 23112   0.780E+01    0.181E+02
DAV:   3    -0.274048591720E+03    0.12549E+04   -0.76289E+03 24016   0.103E+02    0.501E+01
DAV:   4    -0.345081386065E+03   -0.71033E+02   -0.91856E+02 19456   0.548E+01    0.362E+01
DAV:   5    -0.350440816550E+03   -0.53594E+01   -0.10074E+02 20088   0.149E+01    0.287E+01
DAV:   6    -0.361976786880E+03   -0.11536E+02   -0.63319E+01 21040   0.144E+01    0.586E+01
DAV:   7    -0.352310644137E+03    0.96661E+01   -0.24682E+01 19880   0.716E+00    0.382E+01
DAV:   8    -0.351458919497E+03    0.85172E+00   -0.30524E+00 19936   0.325E+00    0.342E+01
DAV:   9    -0.351954051465E+03   -0.49513E+00   -0.17075E+00 19112   0.262E+00    0.348E+01
DAV:  10    -0.348826471282E+03    0.31276E+01   -0.61739E+00 19680   0.356E+00    0.196E+01
DAV:  11    -0.348178240085E+03    0.64823E+00   -0.26921E+00 19024   0.331E+00    0.127E+01
DAV:  12    -0.348020459261E+03    0.15778E+00   -0.11473E+00 18936   0.207E+00    0.128E+01
DAV:  13    -0.348039441914E+03   -0.18983E-01   -0.93925E-02 18880   0.731E-01    0.136E+01
DAV:  14    -0.348074274561E+03   -0.34833E-01   -0.22415E-01 19648   0.110E+00    0.157E+01
DAV:  15    -0.348090607465E+03   -0.16333E-01   -0.75761E-01 20320   0.194E+00    0.118E+01
DAV:  16    -0.348274951196E+03   -0.18434E+00   -0.44099E-01 19032   0.178E+00    0.946E+00
DAV:  17    -0.348215651683E+03    0.59300E-01   -0.24350E-01 17552   0.981E-01    0.801E+00
DAV:  18    -0.348110032034E+03    0.10562E+00   -0.13642E-01 18424   0.790E-01    0.696E+00
DAV:  19    -0.348038691001E+03    0.71341E-01   -0.63612E-02 18296   0.598E-01    0.612E+00
DAV:  20    -0.348019556803E+03    0.19134E-01   -0.12895E-02 18816   0.328E-01    0.632E+00
DAV:  21    -0.347988171554E+03    0.31385E-01   -0.31973E-02 20192   0.363E-01    0.628E+00
DAV:  22    -0.347943704244E+03    0.44467E-01   -0.34683E-02 18512   0.602E-01    0.700E+00
DAV:  23    -0.347920357033E+03    0.23347E-01   -0.22040E-02 19816   0.470E-01    0.698E+00
DAV:  24    -0.347916034022E+03    0.43230E-02   -0.35219E-03 20488   0.161E-01    0.681E+00
DAV:  25    -0.347916541336E+03   -0.50731E-03   -0.26740E-04 20896   0.404E-02    0.683E+00
DAV:  26    -0.347913884290E+03    0.26570E-02   -0.10397E-03 17880   0.116E-01    0.646E+00
DAV:  27    -0.347909258135E+03    0.46262E-02   -0.22198E-03 17568   0.136E-01    0.618E+00
DAV:  28    -0.347888120796E+03    0.21137E-01   -0.18682E-02 18456   0.465E-01    0.518E+00
DAV:  29    -0.347879805350E+03    0.83154E-02   -0.83388E-03 19416   0.292E-01    0.428E+00
DAV:  30    -0.347879761920E+03    0.43431E-04   -0.94321E-04 21104   0.707E-02    0.422E+00
DAV:  31    -0.347879909246E+03   -0.14733E-03   -0.18171E-05 14440   0.127E-02    0.424E+00
DAV:  32    -0.347874072537E+03    0.58367E-02   -0.36973E-03 18360   0.216E-01    0.408E+00
DAV:  33    -0.347866216706E+03    0.78558E-02   -0.11696E-02 19264   0.314E-01    0.304E+00
DAV:  34    -0.347863609578E+03    0.26071E-02   -0.66720E-03 18520   0.265E-01    0.213E+00
DAV:  35    -0.347863345493E+03    0.26409E-03   -0.11902E-03 19968   0.852E-02    0.197E+00
DAV:  36    -0.347861922168E+03    0.14233E-02   -0.22364E-03 18184   0.168E-01    0.117E+00
DAV:  37    -0.347861627445E+03    0.29472E-03   -0.12193E-03 19640   0.121E-01    0.837E-01
DAV:  38    -0.347861622951E+03    0.44936E-05   -0.26098E-04 19368   0.435E-02    0.752E-01
DAV:  39    -0.347861583609E+03    0.39342E-04   -0.33734E-05 14448   0.176E-02    0.703E-01
DAV:  40    -0.347861457838E+03    0.12577E-03   -0.15396E-04 17832   0.529E-02    0.572E-01
DAV:  41    -0.347861379545E+03    0.78292E-04   -0.17679E-04 19648   0.511E-02    0.457E-01
DAV:  42    -0.347861365743E+03    0.13802E-04   -0.24867E-05 14544   0.138E-02    0.405E-01
DAV:  43    -0.347861342013E+03    0.23730E-04   -0.24420E-05 13368   0.215E-02    0.296E-01
DAV:  44    -0.347861303502E+03    0.38511E-04   -0.12078E-04 17344   0.475E-02    0.952E-02
DAV:  45    -0.347861305019E+03   -0.15168E-05   -0.92085E-05 19152   0.362E-02    0.168E-01
DAV:  46    -0.347861288379E+03    0.16639E-04   -0.65862E-05 12672   0.200E-02    0.871E-02
DAV:  47    -0.347861289658E+03   -0.12785E-05   -0.19128E-05 10952   0.114E-02
   1 F= -.34786129E+03 E0= -.34780903E+03  d E =-.104519E+00
  in kB      51.86269    49.54826    51.90203    -0.00000    -0.00000    -0.34619
  external pressure =       51.10 kB  Pullay stress =        0.00 kB

Y2Al at 5 GPa, as DFT relaxed it:
Pnma; a 6.386, b 4.991, c 9.242, α 90.0, β 90.0, γ 90.0
Y 4c 0.689 0.250 0.427
Y 4c 0.529 0.250 0.792
Al 4c 0.210 0.250 0.396
Y has 11 or 12 neighbours at 2.99–3.73 Å; Al has 10 neighbours at 2.99–3.47 Å.

VASP's OSZICAR for Y2Al at 5 GPa, and the stress from its OUTCAR, to which the script adds a correction for the finite basis (the Pulay stress):
       N       E                     dE             d eps       ncg     rms          rms(c)
DAV:   1    -0.191034367544E+03   -0.19103E+03   -0.30429E+00  5140   0.823E+00    0.535E+00
DAV:   2    -0.191052284636E+03   -0.17917E-01   -0.15703E-01  6832   0.116E+00    0.472E+00
DAV:   3    -0.191059242961E+03   -0.69583E-02   -0.64852E-02  5620   0.827E-01    0.120E+00
DAV:   4    -0.191057798017E+03    0.14449E-02   -0.11477E-02  5376   0.291E-01    0.230E-01
DAV:   5    -0.191057764088E+03    0.33928E-04   -0.62449E-04  6120   0.812E-02    0.111E-01
DAV:   6    -0.191057787952E+03   -0.23864E-04   -0.61479E-05  6408   0.268E-02    0.791E-02
DAV:   7    -0.191057783565E+03    0.43871E-05   -0.12857E-05  4632   0.156E-02    0.286E-02
DAV:   8    -0.191057786186E+03   -0.26209E-05   -0.18097E-06  3128   0.526E-03
   1 F= -.19105779E+03 E0= -.19103731E+03  d E =-.409536E-01
  in kB      50.66475    50.33209    50.20488     0.00000     0.00000     0.00000
  external pressure =       50.40 kB  Pullay stress =        0.00 kB

Y at 5 GPa, as DFT relaxed it:
P63/mmc; a 3.564, b 3.564, c 5.457, α 90.0, β 90.0, γ 120.0
Y 2d 0.333 0.667 0.750
Y has 12 neighbours at 3.42–3.56 Å.

VASP's OSZICAR for Y at 5 GPa, and the stress from its OUTCAR, to which the script adds a correction for the finite basis (the Pulay stress):
       N       E                     dE             d eps       ncg     rms          rms(c)
DAV:   1    -0.400126005359E+02   -0.40013E+02   -0.50928E-01  4176   0.381E+00    0.233E+00
DAV:   2    -0.400104182023E+02    0.21823E-02   -0.29319E-02  5856   0.781E-01    0.147E+00
DAV:   3    -0.400089250218E+02    0.14932E-02   -0.11680E-02  4464   0.544E-01    0.330E-01
DAV:   4    -0.400088118066E+02    0.11322E-03   -0.55211E-04  5408   0.123E-01    0.236E-01
DAV:   5    -0.400086352841E+02    0.17652E-03   -0.38522E-04  4560   0.902E-02    0.107E-01
DAV:   6    -0.400086341714E+02    0.11127E-05   -0.12863E-05  5648   0.180E-02    0.377E-02
DAV:   7    -0.400086341904E+02   -0.19016E-07   -0.11629E-06  5216   0.505E-03
   1 F= -.40008634E+02 E0= -.40003114E+02  d E =-.110402E-01
  in kB      45.34655    45.34655    46.26723     0.00000     0.00000    -0.00000
  external pressure =       45.65 kB  Pullay stress =        0.00 kB

Sr at 5 GPa, as DFT relaxed it:
Im-3m; a 4.374, b 4.374, c 4.374, α 90.0, β 90.0, γ 90.0
Sr 2a 0.000 0.000 0.000
Sr has 14 neighbours at 3.79–4.37 Å.

VASP's OSZICAR for Sr at 5 GPa, and the stress from its OUTCAR, to which the script adds a correction for the finite basis (the Pulay stress):
       N       E                     dE             d eps       ncg     rms          rms(c)
DAV:   1    -0.193863685288E+02   -0.19386E+02   -0.41031E-01  3584   0.204E+00    0.218E+01
DAV:   2    -0.193839983749E+02    0.23702E-02   -0.79554E-03  5184   0.344E-01    0.123E+01
DAV:   3    -0.193842537337E+02   -0.25536E-03   -0.16172E-02  3680   0.408E-01    0.166E+00
DAV:   4    -0.193840994937E+02    0.15424E-03   -0.73436E-03  3712   0.281E-01    0.357E+00
DAV:   5    -0.193838327477E+02    0.26675E-03   -0.15307E-03  3680   0.128E-01    0.117E-01
DAV:   6    -0.193838340574E+02   -0.13097E-05   -0.15255E-05  5104   0.136E-02    0.114E-01
DAV:   7    -0.193838343790E+02   -0.32155E-06   -0.16350E-06  3888   0.424E-03    0.283E-03
DAV:   8    -0.193838344966E+02   -0.11763E-06   -0.81353E-09  3008   0.388E-04
   1 F= -.19383834E+02 E0= -.19381482E+02  d E =-.470470E-02
  in kB      46.73799    46.73799    46.73799     0.00000     0.00000     0.00000
  external pressure =       46.74 kB  Pullay stress =        0.00 kB
